# The filling of voids for S2: LuTa3SeBr22

Its self-consistent runs, the preliminary ones and those for corrections included. Energies and band edges depend on the cutoff and k-points, and different programs and functionals share no zero
| Program | Functional | Cutoff (eV) | Cell | Å³/atom | k-points | Energy (eV) | Pressure (GPa) | Largest force (eV/Å) |
| --- | --- | --- | --- | --- | --- | --- | --- | --- |
| VASP | r2scan+rvv10 (spin) | 500 | Lu1Ta3Se1Br22 | 31.279 | 5 | −518.88095 |  | 0.0411 |
| VASP | r2scan+rvv10 | 600 | Lu1Ta3Se1Br22 | 31.149 | 5 | −518.90914 | −0.002 | 0.0074 |
| VASP | r2scan+rvv10 (spin) | 500 | Lu1Ta3Se1Br22Li1 | 30.590 | 5 | −525.58851 |  | 0.3185 |
| VASP | r2scan+rvv10 (spin) | 600 | Lu1Ta3Se1Br22Li1 | 31.019 | 5 | −525.66168 | 0.010 | 0.0119 |
| VASP | r2scan+rvv10 (spin) | 600 | Lu1Ta3Se1Br22Li1 | 31.019 | 28 | −525.66569 | 0.016 | 0.0120 |
| VASP | r2scan+rvv10 (spin) | 500 | Lu1Ta3Se1Br22Li1 | 30.704 | 5 | −525.45327 |  | 0.1937 |
| VASP | r2scan+rvv10 (spin) | 600 | Lu1Ta3Se1Br22Li1 | 30.914 | 5 | −525.50812 | 0.001 | 0.0121 |
| VASP | r2scan+rvv10 (spin) | 600 | Lu1Ta3Se1Br22Li1 | 30.914 | 28 | −525.51216 | 0.015 | 0.0121 |
| VASP | r2scan+rvv10 (spin) | 500 | Lu1Ta3Se1Br22Li1 | 31.019 | 5 | −525.63101 |  | 0.0097 |
| VASP | r2scan+rvv10 (spin) | 600 | Lu1Ta3Se1Br22Li1 | 30.997 | 10 | −525.66575 | 0.002 | 0.0012 |
| VASP | r2scan+rvv10 (spin) | 600 | Lu1Ta3Se1Br22Li1 | 30.997 | 28 | −525.66593 | 0.016 | 0.0013 |
| VASP | r2scan+rvv10 | 500 | Lu1Ta3Se1Br22Li1 | 30.997 | 7 | −525.49794 |  | 0.1462 |
| VASP | r2scan+rvv10 (spin) | 500 | Lu1Ta3Se1Br22Li1 | 30.997 | 7 | −525.63388 |  | 0.0170 |
| VASP | r2scan+rvv10 (spin) | 600 | Lu1Ta3Se1Br22Li1 | 31.004 | 16 | −525.66608 | −0.004 | 0.0016 |
| VASP | r2scan+rvv10 | 600 | Lu1Ta3Se1Br22Li1 | 30.928 | 10 | −525.54289 | 0.000 | 0.0060 |
| VASP | r2scan+rvv10 | 600 | Lu1Ta3Se1Br22Li1 | 30.912 | 16 | −525.55713 | 0.002 | 0.0050 |
| VASP | r2scan+rvv10 | 600 | Lu1Ta3Se1Br22Li1 | 30.905 | 31 | −525.56050 | −0.001 | 0.0106 |
| VASP | r2scan+rvv10 (spin) | 500 | Lu2Br6 | 36.146 | 10 | −169.46352 |  | 0.1085 |
| VASP | r2scan+rvv10 | 600 | Lu2Br6 | 32.996 | 7 | −169.54857 | −0.035 | 0.0069 |
| VASP | r2scan+rvv10 | 600 | Lu2Br6 | 32.996 | 33 | −169.54949 | −0.031 | 0.0065 |
| VASP | r2scan+rvv10 (spin) | 500 | Ta8Br40 | 34.390 | 3 | −978.43692 |  | 0.1419 |
| VASP | r2scan+rvv10 | 600 | Ta8Br40 | 30.998 | 3 | −979.00164 | 0.004 | 0.0245 |
| VASP | r2scan+rvv10 | 600 | Ta8Br40 | 30.998 | 8 | −979.00686 | 0.014 | 0.0259 |
| VASP | r2scan+rvv10 (spin) | 500 | Li2Se1Br6 | 25.723 | 5 | −108.51482 |  | 0.0116 |
| VASP | r2scan+rvv10 | 600 | Li2Se1Br6 | 25.827 | 4 | −108.52282 | −0.005 | 0.0026 |
| VASP | r2scan+rvv10 | 600 | Li2Se1Br6 | 25.827 | 18 | −108.52613 | 0.016 | 0.0037 |
| VASP | r2scan+rvv10 (spin) | 500 | Ta2Se2Br18 | 34.907 | 4 | −378.96340 |  | 0.1740 |
| VASP | r2scan+rvv10 | 600 | Ta2Se2Br18 | 31.368 | 4 | −379.28175 | 0.017 | 0.0151 |
| VASP | r2scan+rvv10 | 600 | Ta2Se2Br18 | 31.368 | 15 | −379.28895 | 0.024 | 0.0167 |
| VASP | r2scan+rvv10 (spin) | 600 | Lu1Ta3Se1Br22Li1 | 31.004 | 16 | −525.66611 | 0.027 | 0.0111 |
